# A comparison of methods: MgHg2B12O21

The nominal charges in MgHg2B12O21 are Mg +2, Hg +2, B +3 and O -2.

VASP's OUTCAR for polymorph F1, relaxed in r2SCAN+D3(BJ)
  FREE ENERGIE OF THE ION-ELECTRON SYSTEM (eV)
  ---------------------------------------------------
  free  energy   TOTEN  =      -403.03109828 eV
  energy  without entropy=     -403.03109828  energy(sigma->0) =     -403.03109828
 Edisp (eV)   -2.08501
  in kB      -2.52553    -2.59382    -2.26336    -0.03490    -0.08219    -0.05584
  external pressure =       -2.46 kB  Pullay stress =        0.00 kB
 VOLUME and BASIS-vectors are now :
 -----------------------------------------------------------------------------
  energy-cutoff  :      600.00
  volume of cell :      383.09
      direct lattice vectors                 reciprocal lattice vectors
     5.736075847  0.004162284 -0.009871590     0.174363982  0.025766662  0.027581832
    -1.194936064  8.103120737 -0.015827800     0.000012866  0.123527481  0.059560728
    -0.717308976 -3.978340032  8.251134000     0.000208632  0.000267785  0.121342714
  length of vectors
     5.736085851  8.190768486  9.188195354     0.178402569  0.137136862  0.121343189

VASP's OUTCAR for polymorph F1, relaxed in r2SCAN+D4
  FREE ENERGIE OF THE ION-ELECTRON SYSTEM (eV)
  ---------------------------------------------------
  free  energy   TOTEN  =      -403.04471107 eV
  energy  without entropy=     -403.04471107  energy(sigma->0) =     -403.04471107
  Edisp (eV):   -2.10107
  in kB      -0.47505    -0.42201    -0.34944    -0.09215    -0.03471     0.06401
  external pressure =       -0.42 kB  Pullay stress =        0.00 kB
 VOLUME and BASIS-vectors are now :
 -----------------------------------------------------------------------------
  energy-cutoff  :      600.00
  volume of cell :      382.71
      direct lattice vectors                 reciprocal lattice vectors
     5.734932198  0.002672607 -0.007841068     0.174395613  0.025786511  0.027538822
    -1.196804034  8.106564995 -0.011716309     0.000023908  0.123446425  0.059562625
    -0.713234220 -3.975100120  8.238873776     0.000166009  0.000200092  0.121486724
  length of vectors
     5.734938181  8.194441603  9.175465390     0.178429708  0.137064681  0.121487003

VASP's OUTCAR for polymorph F1, relaxed in r2SCAN+rVV10
  FREE ENERGIE OF THE ION-ELECTRON SYSTEM (eV)
  ---------------------------------------------------
  free  energy   TOTEN  =      -394.96244244 eV
  energy  without entropy=     -394.96244244  energy(sigma->0) =     -394.96244244
  in kB      -2.52418    -2.03702    -2.11711     0.03960    -0.03662    -0.05648
  external pressure =       -2.23 kB  Pullay stress =        0.00 kB
 VOLUME and BASIS-vectors are now :
 -----------------------------------------------------------------------------
  energy-cutoff  :      600.00
  volume of cell :      380.52
      direct lattice vectors                 reciprocal lattice vectors
     5.728442886 -0.012406046  0.015073661     0.174548433  0.025246942  0.028028077
    -1.181838459  8.106197851  0.058204035     0.000106946  0.122943277  0.060543243
    -0.729574408 -4.020043208  8.164665245    -0.000323015 -0.000923046  0.121995651
  length of vectors
     5.728476152  8.192104336  9.129884160     0.178578097  0.137042129  0.121999571

VASP's OUTCAR for polymorph F2, relaxed in r2SCAN+D3(BJ)
  FREE ENERGIE OF THE ION-ELECTRON SYSTEM (eV)
  ---------------------------------------------------
  free  energy   TOTEN  =      -402.89489240 eV
  energy  without entropy=     -402.89489240  energy(sigma->0) =     -402.89489240
 Edisp (eV)   -2.31837
  in kB      -1.94958    -1.94958    -1.97434     0.00000    -0.00000    -0.00000
  external pressure =       -1.96 kB  Pullay stress =        0.00 kB
 VOLUME and BASIS-vectors are now :
 -----------------------------------------------------------------------------
  energy-cutoff  :      600.00
  volume of cell :      337.18
      direct lattice vectors                 reciprocal lattice vectors
    -3.802032352  6.585313205  0.000000000    -0.131508613  0.075926533 -0.099007214
     3.802032352  6.585313205  0.000000000     0.131508613  0.075926533  0.049503607
     3.802032352 -2.195104402 -6.733516082     0.000000000  0.000000000 -0.148510821
  length of vectors
     7.604064703  7.604064703  8.038294108     0.181278190  0.159718379  0.148510821

VASP's OUTCAR for polymorph F2, relaxed in r2SCAN+D4
  FREE ENERGIE OF THE ION-ELECTRON SYSTEM (eV)
  ---------------------------------------------------
  free  energy   TOTEN  =      -402.90862029 eV
  energy  without entropy=     -402.90862029  energy(sigma->0) =     -402.90862029
  Edisp (eV):   -2.33330
  in kB      -2.11527    -2.11527    -2.09767     0.00000    -0.00000    -0.00000
  external pressure =       -2.11 kB  Pullay stress =        0.00 kB
 VOLUME and BASIS-vectors are now :
 -----------------------------------------------------------------------------
  energy-cutoff  :      600.00
  volume of cell :      336.98
      direct lattice vectors                 reciprocal lattice vectors
    -3.801293618  6.584033681  0.000000000    -0.131534170  0.075941288 -0.099027202
     3.801293618  6.584033681  0.000000000     0.131534170  0.075941288  0.049513601
     3.801293618 -2.194677894 -6.732156922     0.000000000  0.000000000 -0.148540804
  length of vectors
     7.602587236  7.602587236  8.036689682     0.181313827  0.159749535  0.148540804

VASP's OUTCAR for polymorph F2, relaxed in r2SCAN+rVV10
  FREE ENERGIE OF THE ION-ELECTRON SYSTEM (eV)
  ---------------------------------------------------
  free  energy   TOTEN  =      -395.01265087 eV
  energy  without entropy=     -395.01265087  energy(sigma->0) =     -395.01265087
  in kB      -1.65077    -1.65077    -2.91126     0.00000    -0.00000    -0.00000
  external pressure =       -2.07 kB  Pullay stress =        0.00 kB
 VOLUME and BASIS-vectors are now :
 -----------------------------------------------------------------------------
  energy-cutoff  :      600.00
  volume of cell :      336.37
      direct lattice vectors                 reciprocal lattice vectors
    -7.600302589  0.000000000  0.000000000    -0.131573709 -0.075964116  0.099149360
     3.800151294 -6.582055118  0.000000000    -0.000000000 -0.151928232  0.049574680
     3.800151294  2.194018373  6.723862549     0.000000000  0.000000000  0.148724040
  length of vectors
     7.600302589  7.600302589  8.029021986     0.181418807  0.159811879  0.148724040

VASP's OUTCAR for polymorph F3, relaxed in r2SCAN+D3(BJ)
  FREE ENERGIE OF THE ION-ELECTRON SYSTEM (eV)
  ---------------------------------------------------
  free  energy   TOTEN  =      -402.77103997 eV
  energy  without entropy=     -402.77103997  energy(sigma->0) =     -402.77103997
 Edisp (eV)   -2.30716
  in kB      -1.89506    -1.97707    -2.21168     0.11997     0.05679    -0.01112
  external pressure =       -2.03 kB  Pullay stress =        0.00 kB
 VOLUME and BASIS-vectors are now :
 -----------------------------------------------------------------------------
  energy-cutoff  :      600.00
  volume of cell :      339.66
      direct lattice vectors                 reciprocal lattice vectors
     7.208746067  0.000618683 -0.002552665     0.138724598 -0.052000193 -0.000694914
     2.666170930  7.112746742 -0.001022203    -0.000038569  0.140596364 -0.074842360
     1.355069110  3.526492143  6.624052309     0.000053453  0.000001657  0.150953174
  length of vectors
     7.208746546  7.596027560  7.625642800     0.148152006  0.159275603  0.150953184

VASP's OUTCAR for polymorph F3, relaxed in r2SCAN+D4
  FREE ENERGIE OF THE ION-ELECTRON SYSTEM (eV)
  ---------------------------------------------------
  free  energy   TOTEN  =      -402.78078453 eV
  energy  without entropy=     -402.78078453  energy(sigma->0) =     -402.78078453
  Edisp (eV):   -2.31725
  in kB      -1.91081    -2.00485    -2.19441     0.08045     0.06503    -0.01027
  external pressure =       -2.04 kB  Pullay stress =        0.00 kB
 VOLUME and BASIS-vectors are now :
 -----------------------------------------------------------------------------
  energy-cutoff  :      600.00
  volume of cell :      339.56
      direct lattice vectors                 reciprocal lattice vectors
     7.207742443  0.000056753 -0.002780287     0.138739840 -0.051987607 -0.000688845
     2.665244519  7.112775745 -0.000860570    -0.000029983  0.140594267 -0.074860378
     1.354395324  3.526732707  6.622966671     0.000058238 -0.000003556  0.150979721
  length of vectors
     7.207742980  7.595729582  7.624691325     0.148161834  0.159282218  0.150979733

VASP's OUTCAR for polymorph F3, relaxed in r2SCAN+rVV10
  FREE ENERGIE OF THE ION-ELECTRON SYSTEM (eV)
  ---------------------------------------------------
  free  energy   TOTEN  =      -394.88031628 eV
  energy  without entropy=     -394.88031628  energy(sigma->0) =     -394.88031628
  in kB      -1.35978    -1.35639    -1.18292    -0.21577     0.41759    -0.16231
  external pressure =       -1.30 kB  Pullay stress =        0.00 kB
 VOLUME and BASIS-vectors are now :
 -----------------------------------------------------------------------------
  energy-cutoff  :      600.00
  volume of cell :      338.56
      direct lattice vectors                 reciprocal lattice vectors
     7.193249325 -0.007293972 -0.006520606     0.138965563 -0.052159237 -0.000860102
     2.667035949  7.105728627 -0.003757508     0.000074729  0.140663861 -0.074908832
     1.363775383  3.524295340  6.619284932     0.000136936  0.000028468  0.151030350
  length of vectors
     7.193255978  7.589761142  7.622038700     0.148434341  0.159366435  0.151030415

VASP's OUTCAR for polymorph S8, relaxed in r2SCAN+D3(BJ)
  FREE ENERGIE OF THE ION-ELECTRON SYSTEM (eV)
  ---------------------------------------------------
  free  energy   TOTEN  =      -402.77792545 eV
  energy  without entropy=     -402.77792545  energy(sigma->0) =     -402.77792545
 Edisp (eV)   -2.05354
  in kB      -3.46487    -3.17692    -2.89875     0.23365    -0.24495     0.21428
  external pressure =       -3.18 kB  Pullay stress =        0.00 kB
 VOLUME and BASIS-vectors are now :
 -----------------------------------------------------------------------------
  energy-cutoff  :      600.00
  volume of cell :      389.23
      direct lattice vectors                 reciprocal lattice vectors
     5.676892023 -0.006937987  0.011561299     0.176153538 -0.027294395 -0.016778827
     1.250213566  8.077588892 -0.014503682     0.000233913  0.123690161 -0.040630418
     1.239450226  2.784271486  8.483223337    -0.000239670  0.000248670  0.117833122
  length of vectors
     5.676908035  8.173780436  9.014071375     0.179043520  0.130192709  0.117833629

VASP's OUTCAR for polymorph S8, relaxed in r2SCAN+D4
  FREE ENERGIE OF THE ION-ELECTRON SYSTEM (eV)
  ---------------------------------------------------
  free  energy   TOTEN  =      -402.79954848 eV
  energy  without entropy=     -402.79954848  energy(sigma->0) =     -402.79954848
  Edisp (eV):   -2.07396
  in kB      -1.72897    -1.66155    -1.81744    -0.06024     0.13408    -0.04490
  external pressure =       -1.74 kB  Pullay stress =        0.00 kB
 VOLUME and BASIS-vectors are now :
 -----------------------------------------------------------------------------
  energy-cutoff  :      600.00
  volume of cell :      389.33
      direct lattice vectors                 reciprocal lattice vectors
     5.672254313 -0.004234097  0.012030995     0.176311874 -0.027379991 -0.016766587
     1.253040882  8.076615912 -0.012625238     0.000178480  0.123723068 -0.040605692
     1.240488615  2.786166432  8.494731765    -0.000249443  0.000222661  0.117683417
  length of vectors
     5.672268652  8.173248769  9.025630346     0.179211214  0.130216173  0.117683892

VASP's OUTCAR for polymorph S8, relaxed in r2SCAN+rVV10
  FREE ENERGIE OF THE ION-ELECTRON SYSTEM (eV)
  ---------------------------------------------------
  free  energy   TOTEN  =      -394.69201548 eV
  energy  without entropy=     -394.69201548  energy(sigma->0) =     -394.69201548
  in kB      -1.98973    -1.88470    -2.31289    -0.00102    -0.04656     0.01751
  external pressure =       -2.06 kB  Pullay stress =        0.00 kB
 VOLUME and BASIS-vectors are now :
 -----------------------------------------------------------------------------
  energy-cutoff  :      600.00
  volume of cell :      386.25
      direct lattice vectors                 reciprocal lattice vectors
     5.660474586  0.012745367  0.009062869     0.176750530 -0.027007902 -0.016292294
     1.238219321  8.076679725  0.044299830    -0.000214654  0.124067817 -0.040411800
     1.202314848  2.760261706  8.467862495    -0.000188047 -0.000620158  0.118322409
  length of vectors
     5.660496190  8.171163010  8.987174245     0.179542795  0.130483650  0.118324184

VASP's OUTCAR for polymorph S7, relaxed in r2SCAN+D3(BJ)
  FREE ENERGIE OF THE ION-ELECTRON SYSTEM (eV)
  ---------------------------------------------------
  free  energy   TOTEN  =      -402.78250013 eV
  energy  without entropy=     -402.78250013  energy(sigma->0) =     -402.78250013
 Edisp (eV)   -2.03870
  in kB      -2.40538    -2.51052    -2.34001    -0.03941    -0.11447     0.16833
  external pressure =       -2.42 kB  Pullay stress =        0.00 kB
 VOLUME and BASIS-vectors are now :
 -----------------------------------------------------------------------------
  energy-cutoff  :      600.00
  volume of cell :      391.73
      direct lattice vectors                 reciprocal lattice vectors
     5.573069600 -0.003795083  0.012557477     0.179459105 -0.024191001 -0.018307000
     1.079765295  8.015953524 -0.007659521     0.000170789  0.124691798 -0.038113170
     1.255383706  2.678102771  8.767359326    -0.000256890  0.000143585  0.114052353
  length of vectors
     5.573085040  8.088353520  9.252827258     0.182005278  0.130386684  0.114052733

VASP's OUTCAR for polymorph S7, relaxed in r2SCAN+D4
  FREE ENERGIE OF THE ION-ELECTRON SYSTEM (eV)
  ---------------------------------------------------
  free  energy   TOTEN  =      -402.80596815 eV
  energy  without entropy=     -402.80596815  energy(sigma->0) =     -402.80596815
  Edisp (eV):   -2.05835
  in kB      -2.67302    -2.85141    -2.48865    -0.06317    -0.14902     0.17481
  external pressure =       -2.67 kB  Pullay stress =        0.00 kB
 VOLUME and BASIS-vectors are now :
 -----------------------------------------------------------------------------
  energy-cutoff  :      600.00
  volume of cell :      392.71
      direct lattice vectors                 reciprocal lattice vectors
     5.578349425 -0.003183270  0.013673794     0.179295631 -0.024188415 -0.018332562
     1.081675382  8.023783823 -0.007797128     0.000164441  0.124570302 -0.038085059
     1.258604479  2.680439473  8.772734852    -0.000279316  0.000148419  0.113984264
  length of vectors
     5.578367092  8.096368894  9.259034388     0.181846323  0.130262270  0.113984702

VASP's OUTCAR for polymorph S7, relaxed in r2SCAN+rVV10
  FREE ENERGIE OF THE ION-ELECTRON SYSTEM (eV)
  ---------------------------------------------------
  free  energy   TOTEN  =      -394.68843059 eV
  energy  without entropy=     -394.68843059  energy(sigma->0) =     -394.68843059
  in kB      -1.73097    -1.93662    -1.95303     0.13566     0.03144     0.06956
  external pressure =       -1.87 kB  Pullay stress =        0.00 kB
 VOLUME and BASIS-vectors are now :
 -----------------------------------------------------------------------------
  energy-cutoff  :      600.00
  volume of cell :      388.79
      direct lattice vectors                 reciprocal lattice vectors
     5.559166536  0.008430756 -0.001755244     0.179913668 -0.023943223 -0.018125695
     1.070386615  8.015328898  0.036653898    -0.000201467  0.124961037 -0.037872136
     1.233161014  2.650528508  8.738993377     0.000036981 -0.000528932  0.114584862
  length of vectors
     5.559173206  8.086567155  9.214987395     0.182402705  0.130574117  0.114586088

VASP's OUTCAR for polymorph S9, relaxed in r2SCAN+D3(BJ)
  FREE ENERGIE OF THE ION-ELECTRON SYSTEM (eV)
  ---------------------------------------------------
  free  energy   TOTEN  =      -402.76982802 eV
  energy  without entropy=     -402.76982802  energy(sigma->0) =     -402.76982802
 Edisp (eV)   -2.03606
  in kB      -1.58622    -1.53763    -1.36265    -0.02090     0.05648    -0.05702
  external pressure =       -1.50 kB  Pullay stress =        0.00 kB
 VOLUME and BASIS-vectors are now :
 -----------------------------------------------------------------------------
  energy-cutoff  :      600.00
  volume of cell :      392.26
      direct lattice vectors                 reciprocal lattice vectors
     5.858491509 -0.009887083  0.023995852     0.170728180 -0.030673421 -0.021373125
     1.434875944  7.992684970 -0.008853640     0.000383820  0.124998746 -0.042204630
     1.555771254  2.823218836  8.375762313    -0.000488716  0.000220007  0.119408737
  length of vectors
     5.858548994  8.120465528  8.974652256     0.174773513  0.131932046  0.119409940

VASP's OUTCAR for polymorph S9, relaxed in r2SCAN+D4
  FREE ENERGIE OF THE ION-ELECTRON SYSTEM (eV)
  ---------------------------------------------------
  free  energy   TOTEN  =      -402.79205098 eV
  energy  without entropy=     -402.79205098  energy(sigma->0) =     -402.79205098
  Edisp (eV):   -2.04994
  in kB      -3.04708    -3.23828    -2.49209    -0.10021    -0.05027     0.33714
  external pressure =       -2.93 kB  Pullay stress =        0.00 kB
 VOLUME and BASIS-vectors are now :
 -----------------------------------------------------------------------------
  energy-cutoff  :      600.00
  volume of cell :      394.02
      direct lattice vectors                 reciprocal lattice vectors
     5.871443969 -0.011522196  0.029264911     0.170362950 -0.030598508 -0.021496052
     1.435837956  7.999808304 -0.007843623     0.000455126  0.124879986 -0.042144464
     1.565836293  2.825164272  8.388269578    -0.000593935  0.000223523  0.119249686
  length of vectors
     5.871528206  8.127645727  8.988685275     0.174418703  0.131800508  0.119251375

VASP's OUTCAR for polymorph S9, relaxed in r2SCAN+rVV10
  FREE ENERGIE OF THE ION-ELECTRON SYSTEM (eV)
  ---------------------------------------------------
  free  energy   TOTEN  =      -394.67640039 eV
  energy  without entropy=     -394.67640039  energy(sigma->0) =     -394.67640039
  in kB      -2.26599    -2.58241    -2.09302    -0.16610    -0.24897     0.37351
  external pressure =       -2.31 kB  Pullay stress =        0.00 kB
 VOLUME and BASIS-vectors are now :
 -----------------------------------------------------------------------------
  energy-cutoff  :      600.00
  volume of cell :      387.93
      direct lattice vectors                 reciprocal lattice vectors
     5.840707261  0.015946804 -0.056983359     0.171074523 -0.030346349 -0.022598180
     1.422475092  8.006681633  0.016624971    -0.000754668  0.125117672 -0.042338125
     1.595247070  2.816358445  8.294470537     0.001176802 -0.000459260  0.120491856
  length of vectors
     5.841006994  8.132076153  8.903646983     0.175208650  0.132089054  0.120498478

VASP's OUTCAR for polymorph S6, relaxed in r2SCAN+D3(BJ)
  FREE ENERGIE OF THE ION-ELECTRON SYSTEM (eV)
  ---------------------------------------------------
  free  energy   TOTEN  =      -402.48693018 eV
  energy  without entropy=     -402.48693018  energy(sigma->0) =     -402.48693018
 Edisp (eV)   -2.46132
  in kB      -2.00024    -1.97101    -2.15047    -0.03434     0.07793    -0.14481
  external pressure =       -2.04 kB  Pullay stress =        0.00 kB
 VOLUME and BASIS-vectors are now :
 -----------------------------------------------------------------------------
  energy-cutoff  :      600.00
  volume of cell :      319.58
      direct lattice vectors                 reciprocal lattice vectors
     6.771440336 -0.004976512 -0.000439075     0.147651729 -0.037282863  0.000941416
     1.802710800  7.139283081 -0.000483750     0.000098014  0.140040212 -0.075647851
     0.859213475  3.569640909  6.609275475     0.000009816  0.000007773  0.151297040
  length of vectors
     6.771442179  7.363363998  7.560628699     0.152288973  0.159166164  0.151297041

VASP's OUTCAR for polymorph S6, relaxed in r2SCAN+D4
  FREE ENERGIE OF THE ION-ELECTRON SYSTEM (eV)
  ---------------------------------------------------
  free  energy   TOTEN  =      -402.45148467 eV
  energy  without entropy=     -402.45148467  energy(sigma->0) =     -402.45148467
  Edisp (eV):   -2.42311
  in kB      -1.87308    -1.80238    -2.05451    -0.03483     0.08687    -0.16446
  external pressure =       -1.91 kB  Pullay stress =        0.00 kB
 VOLUME and BASIS-vectors are now :
 -----------------------------------------------------------------------------
  energy-cutoff  :      600.00
  volume of cell :      319.96
      direct lattice vectors                 reciprocal lattice vectors
     6.775131911 -0.006047653 -0.001653559     0.147565593 -0.037245090  0.000969823
     1.802566432  7.141784366 -0.000395711     0.000106498  0.139989959 -0.075637391
     0.857931737  3.571280174  6.610946366     0.000036916 -0.000000937  0.151259989
  length of vectors
     6.775134812  7.365753854  7.562717818     0.152196391  0.159116985  0.151259993

VASP's OUTCAR for polymorph S6, relaxed in r2SCAN+rVV10
  FREE ENERGIE OF THE ION-ELECTRON SYSTEM (eV)
  ---------------------------------------------------
  free  energy   TOTEN  =      -394.63963166 eV
  energy  without entropy=     -394.63963166  energy(sigma->0) =     -394.63963166
  in kB      -2.14495    -1.87888    -2.51879    -0.36284    -0.26135     0.08110
  external pressure =       -2.18 kB  Pullay stress =        0.00 kB
 VOLUME and BASIS-vectors are now :
 -----------------------------------------------------------------------------
  energy-cutoff  :      600.00
  volume of cell :      319.06
      direct lattice vectors                 reciprocal lattice vectors
     6.764230741 -0.012237125 -0.005867416     0.147768989 -0.037683207  0.000796379
     1.818946998  7.132728776  0.000168554     0.000187958  0.140152653 -0.075616981
     0.873535766  3.565130463  6.609979341     0.000131164 -0.000037024  0.151289038
  length of vectors
     6.764244355  7.361004551  7.560757028     0.152500270  0.159250523  0.151289100

VASP's OUTCAR for polymorph S4, relaxed in r2SCAN+D3(BJ)
  FREE ENERGIE OF THE ION-ELECTRON SYSTEM (eV)
  ---------------------------------------------------
  free  energy   TOTEN  =      -402.51387750 eV
  energy  without entropy=     -402.51387750  energy(sigma->0) =     -402.51387750
 Edisp (eV)   -2.44952
  in kB      -2.05889    -1.93949    -1.97238    -0.10366    -0.01492    -0.03753
  external pressure =       -1.99 kB  Pullay stress =        0.00 kB
 VOLUME and BASIS-vectors are now :
 -----------------------------------------------------------------------------
  energy-cutoff  :      600.00
  volume of cell :      320.56
      direct lattice vectors                 reciprocal lattice vectors
     6.824253922 -0.004735062 -0.003154772     0.146512723 -0.037299870  0.005274138
     1.811697089  7.116173104 -0.000822809     0.000062009  0.140500308 -0.076745871
     0.680102866  3.604587053  6.599544096     0.000070045 -0.000000313  0.151518571
  length of vectors
     6.824256294  7.343171431  7.550468198     0.151278137  0.160094563  0.151518587

VASP's OUTCAR for polymorph S4, relaxed in r2SCAN+D4
  FREE ENERGIE OF THE ION-ELECTRON SYSTEM (eV)
  ---------------------------------------------------
  free  energy   TOTEN  =      -402.48280510 eV
  energy  without entropy=     -402.48280510  energy(sigma->0) =     -402.48280510
  Edisp (eV):   -2.41644
  in kB      -1.96401    -1.82456    -1.92864    -0.11171    -0.01797    -0.03957
  external pressure =       -1.91 kB  Pullay stress =        0.00 kB
 VOLUME and BASIS-vectors are now :
 -----------------------------------------------------------------------------
  energy-cutoff  :      600.00
  volume of cell :      320.82
      direct lattice vectors                 reciprocal lattice vectors
     6.826859345 -0.004713198 -0.004309405     0.146457838 -0.037292640  0.005297795
     1.812413472  7.117656658 -0.001122834     0.000048545  0.140471213 -0.076729218
     0.679258475  3.605344548  6.600876570     0.000095624 -0.000000452  0.151485438
  length of vectors
     6.826862332  7.344785917  7.551918490     0.151224026  0.160061041  0.151485468

VASP's OUTCAR for polymorph S4, relaxed in r2SCAN+rVV10
  FREE ENERGIE OF THE ION-ELECTRON SYSTEM (eV)
  ---------------------------------------------------
  free  energy   TOTEN  =      -394.66534105 eV
  energy  without entropy=     -394.66534105  energy(sigma->0) =     -394.66534105
  in kB      -1.48437    -1.69096    -2.15877    -0.25131     0.06637    -0.16779
  external pressure =       -1.78 kB  Pullay stress =        0.00 kB
 VOLUME and BASIS-vectors are now :
 -----------------------------------------------------------------------------
  energy-cutoff  :      600.00
  volume of cell :      319.93
      direct lattice vectors                 reciprocal lattice vectors
     6.816838024 -0.010466662 -0.012229151     0.146646587 -0.037658072  0.004921424
     1.825590794  7.109274438  0.000997086     0.000078412  0.140651948 -0.076671950
     0.702280742  3.597310011  6.599854674     0.000271716 -0.000091028  0.151539190
  length of vectors
     6.816857029  7.339929549  7.549299257     0.151484561  0.160192274  0.151539461

VASP's OUTCAR for HgB4O7, relaxed in r2SCAN+D3(BJ)
  FREE ENERGIE OF THE ION-ELECTRON SYSTEM (eV)
  ---------------------------------------------------
  free  energy   TOTEN  =     -1184.21657391 eV
  energy  without entropy=    -1184.21657391  energy(sigma->0) =    -1184.21657391
 Edisp (eV)   -5.73188
  in kB      -3.34034    -3.36246    -3.60881     0.00000     0.00000     0.00000
  external pressure =       -3.44 kB  Pullay stress =        0.00 kB
 VOLUME and BASIS-vectors are now :
 -----------------------------------------------------------------------------
  energy-cutoff  :      600.00
  volume of cell :     1024.87
      direct lattice vectors                 reciprocal lattice vectors
     8.389575642  0.000000000  0.000000000     0.119195540  0.000000000  0.000000000
     0.000000000  8.769324255  0.000000000     0.000000000  0.114033872  0.000000000
     0.000000000  0.000000000 13.930382177     0.000000000  0.000000000  0.071785539
  length of vectors
     8.389575642  8.769324255 13.930382177     0.119195540  0.114033872  0.071785539

VASP's OUTCAR for HgB4O7, relaxed in r2SCAN+D4
  FREE ENERGIE OF THE ION-ELECTRON SYSTEM (eV)
  ---------------------------------------------------
  free  energy   TOTEN  =     -1184.32266396 eV
  energy  without entropy=    -1184.32266396  energy(sigma->0) =    -1184.32266396
  Edisp (eV):   -5.82810
  in kB      -3.76433    -3.63233    -3.86947     0.00000     0.00000     0.00000
  external pressure =       -3.76 kB  Pullay stress =        0.00 kB
 VOLUME and BASIS-vectors are now :
 -----------------------------------------------------------------------------
  energy-cutoff  :      600.00
  volume of cell :     1026.96
      direct lattice vectors                 reciprocal lattice vectors
     8.394840690  0.000000000  0.000000000     0.119120783  0.000000000  0.000000000
     0.000000000  8.778580087  0.000000000     0.000000000  0.113913639  0.000000000
     0.000000000  0.000000000 13.935361438     0.000000000  0.000000000  0.071759890
  length of vectors
     8.394840690  8.778580087 13.935361438     0.119120783  0.113913639  0.071759890

VASP's OUTCAR for HgB4O7, relaxed in r2SCAN+rVV10
  FREE ENERGIE OF THE ION-ELECTRON SYSTEM (eV)
  ---------------------------------------------------
  free  energy   TOTEN  =     -1161.44728914 eV
  energy  without entropy=    -1161.44728914  energy(sigma->0) =    -1161.44728914
  in kB      -2.87416    -2.52646    -2.76227     0.00000     0.00000     0.00000
  external pressure =       -2.72 kB  Pullay stress =        0.00 kB
 VOLUME and BASIS-vectors are now :
 -----------------------------------------------------------------------------
  energy-cutoff  :      600.00
  volume of cell :     1015.66
      direct lattice vectors                 reciprocal lattice vectors
     8.380049888  0.000000000  0.000000000     0.119331032  0.000000000  0.000000000
     0.000000000  8.755703062  0.000000000     0.000000000  0.114211274  0.000000000
     0.000000000  0.000000000 13.842401837     0.000000000  0.000000000  0.072241798
  length of vectors
     8.380049888  8.755703062 13.842401837     0.119331032  0.114211274  0.072241798

VASP's OUTCAR for MgB4O7, relaxed in r2SCAN+D3(BJ)
  FREE ENERGIE OF THE ION-ELECTRON SYSTEM (eV)
  ---------------------------------------------------
  free  energy   TOTEN  =      -868.71942498 eV
  energy  without entropy=     -868.71942498  energy(sigma->0) =     -868.71942498
 Edisp (eV)   -5.56457
  in kB      -2.27855    -2.43949    -2.54655     0.00000     0.00000     0.00000
  external pressure =       -2.42 kB  Pullay stress =        0.00 kB
 VOLUME and BASIS-vectors are now :
 -----------------------------------------------------------------------------
  energy-cutoff  :      600.00
  volume of cell :      927.66
      direct lattice vectors                 reciprocal lattice vectors
     7.911859867  0.000000000  0.000000000     0.126392532  0.000000000  0.000000000
     0.000000000  8.563317768  0.000000000     0.000000000  0.116777168  0.000000000
     0.000000000  0.000000000 13.692057848     0.000000000  0.000000000  0.073035041
  length of vectors
     7.911859867  8.563317768 13.692057848     0.126392532  0.116777168  0.073035041

VASP's OUTCAR for MgB4O7, relaxed in r2SCAN+D4
  FREE ENERGIE OF THE ION-ELECTRON SYSTEM (eV)
  ---------------------------------------------------
  free  energy   TOTEN  =      -868.58178398 eV
  energy  without entropy=     -868.58178398  energy(sigma->0) =     -868.58178398
  Edisp (eV):   -5.41554
  in kB      -2.40251    -2.44076    -2.57551     0.00000     0.00000     0.00000
  external pressure =       -2.47 kB  Pullay stress =        0.00 kB
 VOLUME and BASIS-vectors are now :
 -----------------------------------------------------------------------------
  energy-cutoff  :      600.00
  volume of cell :      929.78
      direct lattice vectors                 reciprocal lattice vectors
     7.918255131  0.000000000  0.000000000     0.126290450  0.000000000  0.000000000
     0.000000000  8.572199386  0.000000000     0.000000000  0.116656176  0.000000000
     0.000000000  0.000000000 13.698056240     0.000000000  0.000000000  0.073003058
  length of vectors
     7.918255131  8.572199386 13.698056240     0.126290450  0.116656176  0.073003058

VASP's OUTCAR for MgB4O7, relaxed in r2SCAN+rVV10
  FREE ENERGIE OF THE ION-ELECTRON SYSTEM (eV)
  ---------------------------------------------------
  free  energy   TOTEN  =      -849.91916238 eV
  energy  without entropy=     -849.91916238  energy(sigma->0) =     -849.91916238
  in kB      -3.51318    -3.24567    -2.57503     0.00000     0.00000     0.00000
  external pressure =       -3.11 kB  Pullay stress =        0.00 kB
 VOLUME and BASIS-vectors are now :
 -----------------------------------------------------------------------------
  energy-cutoff  :      600.00
  volume of cell :      925.07
      direct lattice vectors                 reciprocal lattice vectors
     7.908065993  0.000000000  0.000000000     0.126453168  0.000000000  0.000000000
     0.000000000  8.551721319  0.000000000     0.000000000  0.116935522  0.000000000
     0.000000000  0.000000000 13.678896802     0.000000000  0.000000000  0.073105311
  length of vectors
     7.908065993  8.551721319 13.678896802     0.126453168  0.116935522  0.073105311

VASP's OUTCAR for B2O3, relaxed in r2SCAN+D3(BJ)
  FREE ENERGIE OF THE ION-ELECTRON SYSTEM (eV)
  ---------------------------------------------------
  free  energy   TOTEN  =      -137.09809448 eV
  energy  without entropy=     -137.09809448  energy(sigma->0) =     -137.09809448
 Edisp (eV)   -0.79728
  in kB      -2.72424    -2.72424    -2.82579    -0.00000    -0.00000     0.00000
  external pressure =       -2.76 kB  Pullay stress =        0.00 kB
 VOLUME and BASIS-vectors are now :
 -----------------------------------------------------------------------------
  energy-cutoff  :      600.00
  volume of cell :      134.17
      direct lattice vectors                 reciprocal lattice vectors
     4.326029842  0.000000000  0.000000000     0.231158831  0.133459613 -0.000000000
    -2.163014921  3.746451741  0.000000000    -0.000000000  0.266919226  0.000000000
     0.000000000  0.000000000  8.278624005     0.000000000 -0.000000000  0.120793021
  length of vectors
     4.326029842  4.326029842  8.278624005     0.266919226  0.266919226  0.120793021

VASP's OUTCAR for B2O3, relaxed in r2SCAN+D4
  FREE ENERGIE OF THE ION-ELECTRON SYSTEM (eV)
  ---------------------------------------------------
  free  energy   TOTEN  =      -137.18552670 eV
  energy  without entropy=     -137.18552670  energy(sigma->0) =     -137.18552670
  Edisp (eV):   -0.88391
  in kB      -2.68377    -2.68377    -2.76946     0.00000     0.00000     0.00000
  external pressure =       -2.71 kB  Pullay stress =        0.00 kB
 VOLUME and BASIS-vectors are now :
 -----------------------------------------------------------------------------
  energy-cutoff  :      600.00
  volume of cell :      134.35
      direct lattice vectors                 reciprocal lattice vectors
     4.327899067  0.000000000  0.000000000     0.231058993  0.133401972 -0.000000000
    -2.163949534  3.748070537  0.000000000    -0.000000000  0.266803944  0.000000000
     0.000000000  0.000000000  8.282199362     0.000000000 -0.000000000  0.120740875
  length of vectors
     4.327899067  4.327899067  8.282199362     0.266803944  0.266803944  0.120740875

VASP's OUTCAR for B2O3, relaxed in r2SCAN+rVV10
  FREE ENERGIE OF THE ION-ELECTRON SYSTEM (eV)
  ---------------------------------------------------
  free  energy   TOTEN  =      -134.36684467 eV
  energy  without entropy=     -134.36684467  energy(sigma->0) =     -134.36684467
  in kB      -3.39994    -3.39994    -3.03765    -0.00000    -0.00000     0.00000
  external pressure =       -3.28 kB  Pullay stress =        0.00 kB
 VOLUME and BASIS-vectors are now :
 -----------------------------------------------------------------------------
  energy-cutoff  :      600.00
  volume of cell :      132.98
      direct lattice vectors                 reciprocal lattice vectors
     4.322078258  0.000000000  0.000000000     0.231370174  0.133581632 -0.000000000
    -2.161039129  3.743029569  0.000000000    -0.000000000  0.267163265  0.000000000
     0.000000000  0.000000000  8.220214907     0.000000000 -0.000000000  0.121651321
  length of vectors
     4.322078258  4.322078258  8.220214907     0.267163265  0.267163265  0.121651321

VASP's OUTCAR for O2 gas, relaxed in r2SCAN+D3(BJ)
  FREE ENERGIE OF THE ION-ELECTRON SYSTEM (eV)
  ---------------------------------------------------
  free  energy   TOTEN  =       -12.04109698 eV
  energy  without entropy=      -12.04109698  energy(sigma->0) =      -12.04109698
 Edisp (eV)   -0.00177
  in kB      -0.03931    -0.03340    -0.06119    -0.00003    -0.00231     0.00131
  external pressure =       -0.04 kB  Pullay stress =        0.00 kB
 VOLUME and BASIS-vectors are now :
 -----------------------------------------------------------------------------
  energy-cutoff  :      600.00
  volume of cell :     1634.34
      direct lattice vectors                 reciprocal lattice vectors
    11.284980000 -0.000000000 -0.000000000     0.088613360 -0.000000000 -0.000000000
     0.000000000 11.338940000  0.000000000     0.000000000  0.088191665 -0.000000000
     0.000000000  0.000000000 12.772320000    -0.000000000 -0.000000000  0.078294311
  length of vectors
    11.284980000 11.338940000 12.772320000     0.088613360  0.088191665  0.078294311

VASP's OUTCAR for O2 gas, relaxed in r2SCAN+D4
  FREE ENERGIE OF THE ION-ELECTRON SYSTEM (eV)
  ---------------------------------------------------
  free  energy   TOTEN  =       -12.04109593 eV
  energy  without entropy=      -12.04109593  energy(sigma->0) =      -12.04109593
  Edisp (eV):   -0.00178
  in kB      -0.04050    -0.03469    -0.06189    -0.00005    -0.00224     0.00121
  external pressure =       -0.05 kB  Pullay stress =        0.00 kB
 VOLUME and BASIS-vectors are now :
 -----------------------------------------------------------------------------
  energy-cutoff  :      600.00
  volume of cell :     1634.34
      direct lattice vectors                 reciprocal lattice vectors
    11.284980000 -0.000000000  0.000000000     0.088613360 -0.000000000 -0.000000000
     0.000000000 11.338940000  0.000000000     0.000000000  0.088191665 -0.000000000
     0.000000000  0.000000000 12.772320000    -0.000000000 -0.000000000  0.078294311
  length of vectors
    11.284980000 11.338940000 12.772320000     0.088613360  0.088191665  0.078294311

VASP's OUTCAR for O2 gas, relaxed in r2SCAN+rVV10
  FREE ENERGIE OF THE ION-ELECTRON SYSTEM (eV)
  ---------------------------------------------------
  free  energy   TOTEN  =       -11.51832637 eV
  energy  without entropy=      -11.51832637  energy(sigma->0) =      -11.51832637
  in kB      -0.04023    -0.03436    -0.06085    -0.00006    -0.00222     0.00106
  external pressure =       -0.05 kB  Pullay stress =        0.00 kB
 VOLUME and BASIS-vectors are now :
 -----------------------------------------------------------------------------
  energy-cutoff  :      600.00
  volume of cell :     1634.34
      direct lattice vectors                 reciprocal lattice vectors
    11.284980000 -0.000000000 -0.000000000     0.088613360 -0.000000000 -0.000000000
     0.000000000 11.338940000  0.000000000     0.000000000  0.088191665 -0.000000000
     0.000000000  0.000000000 12.772320000     0.000000000 -0.000000000  0.078294311
  length of vectors
    11.284980000 11.338940000 12.772320000     0.088613360  0.088191665  0.078294311

VASP's OUTCAR for Hg gas, relaxed in r2SCAN+D3(BJ)
  FREE ENERGIE OF THE ION-ELECTRON SYSTEM (eV)
  ---------------------------------------------------
  free  energy   TOTEN  =       -48.82505484 eV
  energy  without entropy=      -48.82505484  energy(sigma->0) =      -48.82505484
 Edisp (eV)   -0.00050
  in kB      -0.02071    -0.02031    -0.01994     0.00000     0.00000     0.00000
  external pressure =       -0.02 kB  Pullay stress =        0.00 kB
 VOLUME and BASIS-vectors are now :
 -----------------------------------------------------------------------------
  energy-cutoff  :      600.00
  volume of cell :     1441.88
      direct lattice vectors                 reciprocal lattice vectors
    11.000000000  0.000000000  0.000000000     0.090909091  0.000000000  0.000000000
     0.000000000 11.300000000  0.000000000     0.000000000  0.088495575  0.000000000
     0.000000000  0.000000000 11.600000000     0.000000000  0.000000000  0.086206897
  length of vectors
    11.000000000 11.300000000 11.600000000     0.090909091  0.088495575  0.086206897

VASP's OUTCAR for Hg gas, relaxed in r2SCAN+D4
  FREE ENERGIE OF THE ION-ELECTRON SYSTEM (eV)
  ---------------------------------------------------
  free  energy   TOTEN  =       -48.82503359 eV
  energy  without entropy=      -48.82503359  energy(sigma->0) =      -48.82503359
  Edisp (eV):   -0.00047
  in kB      -0.02064    -0.02024    -0.01989    -0.00000     0.00000     0.00000
  external pressure =       -0.02 kB  Pullay stress =        0.00 kB
 VOLUME and BASIS-vectors are now :
 -----------------------------------------------------------------------------
  energy-cutoff  :      600.00
  volume of cell :     1441.88
      direct lattice vectors                 reciprocal lattice vectors
    11.000000000  0.000000000  0.000000000     0.090909091  0.000000000  0.000000000
     0.000000000 11.300000000  0.000000000     0.000000000  0.088495575  0.000000000
     0.000000000  0.000000000 11.600000000     0.000000000  0.000000000  0.086206897
  length of vectors
    11.000000000 11.300000000 11.600000000     0.090909091  0.088495575  0.086206897

VASP's OUTCAR for Hg gas, relaxed in r2SCAN+rVV10
  FREE ENERGIE OF THE ION-ELECTRON SYSTEM (eV)
  ---------------------------------------------------
  free  energy   TOTEN  =       -47.96823013 eV
  energy  without entropy=      -47.96823013  energy(sigma->0) =      -47.96823013
  in kB      -0.02057    -0.02028    -0.02019     0.00000     0.00000     0.00000
  external pressure =       -0.02 kB  Pullay stress =        0.00 kB
 VOLUME and BASIS-vectors are now :
 -----------------------------------------------------------------------------
  energy-cutoff  :      600.00
  volume of cell :     1441.88
      direct lattice vectors                 reciprocal lattice vectors
    11.000000000  0.000000000  0.000000000     0.090909091  0.000000000  0.000000000
     0.000000000 11.300000000  0.000000000     0.000000000  0.088495575  0.000000000
     0.000000000  0.000000000 11.600000000     0.000000000  0.000000000  0.086206897
  length of vectors
    11.000000000 11.300000000 11.600000000     0.090909091  0.088495575  0.086206897
